# A comparison of methods: NaInAgHgO2 (part 1 of 2)

The nominal charges in NaInAgHgO2 are Na +1, In +1, Ag +1, Hg +1 and O -2.

VASP's OUTCAR for polymorph F1, relaxed in r2SCAN+D3(BJ)
  FREE ENERGIE OF THE ION-ELECTRON SYSTEM (eV)
  ---------------------------------------------------
  free  energy   TOTEN  =      -687.12221046 eV
  energy  without entropy=     -687.10888814  energy(sigma->0) =     -687.11554930
 Edisp (eV)   -5.38513
  in kB      -4.39542    -4.53189     0.10354    -0.00000     0.00000     0.98569
  external pressure =       -2.94 kB  Pullay stress =        0.00 kB
 VOLUME and BASIS-vectors are now :
 -----------------------------------------------------------------------------
  energy-cutoff  :      600.00
  volume of cell :      555.94
      direct lattice vectors                 reciprocal lattice vectors
    -0.000000000 -3.225161583  0.000000000    -0.059431630 -0.310061984 -0.019342085
    -8.415039876  1.612580792  0.006179914    -0.118827408  0.000000000  0.010133385
    -1.746765897  1.612580792-20.483151228    -0.000035851 -0.000000000 -0.048817556
  length of vectors
     3.225161583  8.568159144 20.620647229     0.316298386  0.119258704  0.048817569

VASP's OUTCAR for polymorph F1, relaxed in r2SCAN+D4
  FREE ENERGIE OF THE ION-ELECTRON SYSTEM (eV)
  ---------------------------------------------------
  free  energy   TOTEN  =      -685.34118195 eV
  energy  without entropy=     -685.32851218  energy(sigma->0) =     -685.33484707
  Edisp (eV):   -3.53565
  in kB      -2.53821    -2.69950    -2.89166    -0.00000    -0.00000     0.01430
  external pressure =       -2.71 kB  Pullay stress =        0.00 kB
 VOLUME and BASIS-vectors are now :
 -----------------------------------------------------------------------------
  energy-cutoff  :      600.00
  volume of cell :      561.88
      direct lattice vectors                 reciprocal lattice vectors
     0.000000000 -3.226322661  0.000000000    -0.059486993 -0.309950400 -0.019118293
    -8.399478416  1.613161331 -0.017798876    -0.119076187  0.000000000  0.009992991
    -1.740341000  1.613161331-20.737853105     0.000102201  0.000000000 -0.048229576
  length of vectors
     3.226322661  8.553002043 20.873179625     0.316185803  0.119494762  0.048229684

VASP's OUTCAR for polymorph F1, relaxed in r2SCAN+rVV10
  FREE ENERGIE OF THE ION-ELECTRON SYSTEM (eV)
  ---------------------------------------------------
  free  energy   TOTEN  =      -669.49095742 eV
  energy  without entropy=     -669.47737279  energy(sigma->0) =     -669.48416511
  in kB      -4.60613    -4.83096    -0.16525    -0.00000     0.00000     0.72708
  external pressure =       -3.20 kB  Pullay stress =        0.00 kB
 VOLUME and BASIS-vectors are now :
 -----------------------------------------------------------------------------
  energy-cutoff  :      600.00
  volume of cell :      556.80
      direct lattice vectors                 reciprocal lattice vectors
    -0.000000000 -3.227525753  0.000000000    -0.059393135 -0.309834863 -0.019218410
    -8.422197088  1.613762876  0.011483206    -0.118719707  0.000000000  0.010382918
    -1.791221849  1.613762876-20.481076284    -0.000066563 -0.000000000 -0.048819738
  length of vectors
     3.227525753  8.575416391 20.622492383     0.316060966  0.119172874  0.048819783

VASP's OUTCAR for polymorph S169, relaxed in r2SCAN+D3(BJ)
  FREE ENERGIE OF THE ION-ELECTRON SYSTEM (eV)
  ---------------------------------------------------
  free  energy   TOTEN  =      -916.43344208 eV
  energy  without entropy=     -916.40831714  energy(sigma->0) =     -916.42087961
 Edisp (eV)   -7.17495
  in kB      -4.46562    -4.83641    -2.71190     0.20373    -0.96601    -0.53189
  external pressure =       -4.00 kB  Pullay stress =        0.00 kB
 VOLUME and BASIS-vectors are now :
 -----------------------------------------------------------------------------
  energy-cutoff  :      600.00
  volume of cell :      741.92
      direct lattice vectors                 reciprocal lattice vectors
     3.227326883  0.000000000 -0.000000000     0.309853955  0.000147068  0.011337863
    -0.002651606  5.586604714 -0.000000000     0.000000000  0.178999598  0.003270897
    -1.505349587 -0.751936264 41.149651370     0.000000000  0.000000000  0.024301542
  length of vectors
     3.227326883  5.586605344 41.184041732     0.310061353  0.179029481  0.024301542

VASP's OUTCAR for polymorph S169, relaxed in r2SCAN+D4
  FREE ENERGIE OF THE ION-ELECTRON SYSTEM (eV)
  ---------------------------------------------------
  free  energy   TOTEN  =      -914.05065388 eV
  energy  without entropy=     -914.02554853  energy(sigma->0) =     -914.03810121
  Edisp (eV):   -4.74262
  in kB      -4.27437    -3.74639    -4.45599    -0.12092     0.25461    -0.01458
  external pressure =       -4.16 kB  Pullay stress =        0.00 kB
 VOLUME and BASIS-vectors are now :
 -----------------------------------------------------------------------------
  energy-cutoff  :      600.00
  volume of cell :      748.85
      direct lattice vectors                 reciprocal lattice vectors
     3.232990618  0.001166287 -0.005358384     0.309330644  0.000070554  0.011785479
    -0.000637381  5.597564028 -0.016780944    -0.000058175  0.178660484  0.003786336
    -1.576584545 -0.877592498 41.385492305     0.000040027  0.000072452  0.024166118
  length of vectors
     3.232995269  5.597589218 41.424808518     0.309555083  0.178700611  0.024166260

VASP's OUTCAR for polymorph S169, relaxed in r2SCAN+rVV10
  FREE ENERGIE OF THE ION-ELECTRON SYSTEM (eV)
  ---------------------------------------------------
  free  energy   TOTEN  =      -892.91910572 eV
  energy  without entropy=     -892.89376177  energy(sigma->0) =     -892.90643374
  in kB      -2.66986    -2.99879    -0.80011    -0.19623     0.99015    -0.51891
  external pressure =       -2.16 kB  Pullay stress =        0.00 kB
 VOLUME and BASIS-vectors are now :
 -----------------------------------------------------------------------------
  energy-cutoff  :      600.00
  volume of cell :      741.92
      direct lattice vectors                 reciprocal lattice vectors
     3.227324321  0.000760579  0.004245772     0.309870743 -0.000099922 -0.012555694
     0.001348577  5.586594181 -0.011177305    -0.000037409  0.178992684 -0.003629119
     1.667643466  0.834680591 41.150294404    -0.000031982  0.000048629  0.024301472
  length of vectors
     3.227327204  5.586605525 41.192529127     0.310125027  0.179029475  0.024301542

VASP's OUTCAR for polymorph S117, relaxed in r2SCAN+D3(BJ)
  FREE ENERGIE OF THE ION-ELECTRON SYSTEM (eV)
  ---------------------------------------------------
  free  energy   TOTEN  =      -458.17802308 eV
  energy  without entropy=     -458.16655690  energy(sigma->0) =     -458.17228999
 Edisp (eV)   -3.58200
  in kB      -3.57753    -3.41884    -2.63106     0.00000     0.00000     0.08162
  external pressure =       -3.21 kB  Pullay stress =        0.00 kB
 VOLUME and BASIS-vectors are now :
 -----------------------------------------------------------------------------
  energy-cutoff  :      600.00
  volume of cell :      371.48
      direct lattice vectors                 reciprocal lattice vectors
     0.000000000  3.222308913 -0.000000000     0.024147856  0.310336478  0.001109579
    -0.255830270 -0.000000000  5.567653863     0.000066355  0.000000000  0.179611916
    20.706123680 -1.611154457 -0.007649616     0.048295712  0.000000000  0.002219158
  length of vectors
     3.222308913  5.573528386 20.768712889     0.311276533  0.179611928  0.048346669

VASP's OUTCAR for polymorph S117, relaxed in r2SCAN+D4
  FREE ENERGIE OF THE ION-ELECTRON SYSTEM (eV)
  ---------------------------------------------------
  free  energy   TOTEN  =      -456.98747877 eV
  energy  without entropy=     -456.97581362  energy(sigma->0) =     -456.98164620
  Edisp (eV):   -2.36843
  in kB      -4.00902    -3.56124    -2.99911     0.00000    -0.00000     0.06699
  external pressure =       -3.52 kB  Pullay stress =        0.00 kB
 VOLUME and BASIS-vectors are now :
 -----------------------------------------------------------------------------
  energy-cutoff  :      600.00
  volume of cell :      374.53
      direct lattice vectors                 reciprocal lattice vectors
     0.000000000  3.229226747  0.000000000     0.024066211  0.309671658  0.001100059
    -0.255171764  0.000000000  5.582444414     0.000031963 -0.000000000  0.179134458
    20.776185870 -1.614613374 -0.003707132     0.048132422 -0.000000000  0.002200118
  length of vectors
     3.229226747  5.588273281 20.838831287     0.310607354  0.179134461  0.048182680

VASP's OUTCAR for polymorph S117, relaxed in r2SCAN+rVV10
  FREE ENERGIE OF THE ION-ELECTRON SYSTEM (eV)
  ---------------------------------------------------
  free  energy   TOTEN  =      -446.42239669 eV
  energy  without entropy=     -446.41044592  energy(sigma->0) =     -446.41642130
  in kB      -3.82868    -3.23229    -2.88731    -0.00000    -0.00000    -0.03604
  external pressure =       -3.32 kB  Pullay stress =        0.00 kB
 VOLUME and BASIS-vectors are now :
 -----------------------------------------------------------------------------
  energy-cutoff  :      600.00
  volume of cell :      372.41
      direct lattice vectors                 reciprocal lattice vectors
     0.000000000  3.223550015  0.000000000     0.024119994  0.310216995  0.001095931
    -0.253218759  0.000000000  5.573012352    -0.000045121 -0.000000000  0.179434121
    20.729453001 -1.611775007  0.005212633     0.048239989 -0.000000000  0.002191861
  length of vectors
     3.223550015  5.578762086 20.792019324     0.311155201  0.179434127  0.048289758

VASP's OUTCAR for polymorph S166, relaxed in r2SCAN+D3(BJ)
  FREE ENERGIE OF THE ION-ELECTRON SYSTEM (eV)
  ---------------------------------------------------
  free  energy   TOTEN  =      -458.15347372 eV
  energy  without entropy=     -458.14083058  energy(sigma->0) =     -458.14715215
 Edisp (eV)   -3.58237
  in kB      -3.17328    -3.17373    -3.82236    -0.01612    -0.13121     0.01886
  external pressure =       -3.39 kB  Pullay stress =        0.00 kB
 VOLUME and BASIS-vectors are now :
 -----------------------------------------------------------------------------
  energy-cutoff  :      600.00
  volume of cell :      371.47
      direct lattice vectors                 reciprocal lattice vectors
     3.216181093  0.000289198 -0.000882934     0.310927746 -0.000033399 -0.000079592
     0.000598565  5.578306384 -0.002521921    -0.000016167  0.179265804 -0.000171875
     0.005302303  0.019851975 20.705108756     0.000013257  0.000021833  0.048297235
  length of vectors
     3.216181227  5.578306986 20.705118952     0.310927758  0.179265887  0.048297241

VASP's OUTCAR for polymorph S166, relaxed in r2SCAN+D4
  FREE ENERGIE OF THE ION-ELECTRON SYSTEM (eV)
  ---------------------------------------------------
  free  energy   TOTEN  =      -456.96301407 eV
  energy  without entropy=     -456.95047763  energy(sigma->0) =     -456.95674585
  Edisp (eV):   -2.36994
  in kB      -3.03585    -3.20325    -3.78509     0.01615    -0.11874     0.00827
  external pressure =       -3.34 kB  Pullay stress =        0.00 kB
 VOLUME and BASIS-vectors are now :
 -----------------------------------------------------------------------------
  energy-cutoff  :      600.00
  volume of cell :      374.37
      direct lattice vectors                 reciprocal lattice vectors
     3.223194223 -0.000041131 -0.000242738     0.310251231 -0.000029231 -0.000098904
     0.000526701  5.592672306 -0.000725362     0.000002269  0.178805376 -0.000171598
     0.006622444  0.019930860 20.768028325     0.000003626  0.000006245  0.048150929
  length of vectors
     3.223194232  5.592672378 20.768038944     0.310251248  0.178805458  0.048150929

VASP's OUTCAR for polymorph S166, relaxed in r2SCAN+rVV10
  FREE ENERGIE OF THE ION-ELECTRON SYSTEM (eV)
  ---------------------------------------------------
  free  energy   TOTEN  =      -446.39824197 eV
  energy  without entropy=     -446.38508046  energy(sigma->0) =     -446.39166122
  in kB      -2.78617    -2.69677    -3.07496     0.06816    -0.08021     0.03206
  external pressure =       -2.85 kB  Pullay stress =        0.00 kB
 VOLUME and BASIS-vectors are now :
 -----------------------------------------------------------------------------
  energy-cutoff  :      600.00
  volume of cell :      372.41
      direct lattice vectors                 reciprocal lattice vectors
     3.219300215 -0.000288478 -0.001303979     0.310626452 -0.000012393 -0.000148143
     0.000218934  5.582553363 -0.007965944     0.000016004  0.179129333 -0.000117203
     0.009883171  0.013557346 20.721946651     0.000019553  0.000068860  0.048257960
  length of vectors
     3.219300492  5.582559051 20.721953442     0.310626487  0.179129373  0.048258013

VASP's OUTCAR for polymorph S174, relaxed in r2SCAN+D3(BJ)
  FREE ENERGIE OF THE ION-ELECTRON SYSTEM (eV)
  ---------------------------------------------------
  free  energy   TOTEN  =      -458.15415168 eV
  energy  without entropy=     -458.14126609  energy(sigma->0) =     -458.14770888
 Edisp (eV)   -3.58236
  in kB      -3.03121    -3.25446    -3.83054     0.00000     0.00000    -0.06679
  external pressure =       -3.37 kB  Pullay stress =        0.00 kB
 VOLUME and BASIS-vectors are now :
 -----------------------------------------------------------------------------
  energy-cutoff  :      600.00
  volume of cell :      371.47
      direct lattice vectors                 reciprocal lattice vectors
     0.000000000 -3.217116182  0.000000000     0.000000000 -0.310837391  0.000000000
    -5.576800995  0.000000000  0.005225642    -0.179329189 -0.000000000 -0.015921321
     1.838371478 -0.000000000-20.706426582    -0.000045257 -0.000000000 -0.048298203
  length of vectors
     3.217116182  5.576803443 20.787874146     0.310837391  0.180034570  0.048298224

VASP's OUTCAR for polymorph S174, relaxed in r2SCAN+D4
  FREE ENERGIE OF THE ION-ELECTRON SYSTEM (eV)
  ---------------------------------------------------
  free  energy   TOTEN  =      -456.96392667 eV
  energy  without entropy=     -456.95134237  energy(sigma->0) =     -456.95763452
  Edisp (eV):   -2.37037
  in kB      -3.42665    -3.45542    -4.06321     0.00000     0.00000    -0.04649
  external pressure =       -3.65 kB  Pullay stress =        0.00 kB
 VOLUME and BASIS-vectors are now :
 -----------------------------------------------------------------------------
  energy-cutoff  :      600.00
  volume of cell :      374.28
      direct lattice vectors                 reciprocal lattice vectors
     0.000000000 -3.224150991  0.000000000     0.000000000 -0.310159171  0.000000000
    -5.590946651 -0.000000000  0.003663193    -0.178871006 -0.000000000 -0.015901588
     1.845939530  0.000000000-20.764282082    -0.000031556 -0.000000000 -0.048162428
  length of vectors
     3.224150991  5.590947851 20.846172386     0.310159171  0.179576438  0.048162439

VASP's OUTCAR for polymorph S174, relaxed in r2SCAN+rVV10
  FREE ENERGIE OF THE ION-ELECTRON SYSTEM (eV)
  ---------------------------------------------------
  free  energy   TOTEN  =      -446.39887626 eV
  energy  without entropy=     -446.38549873  energy(sigma->0) =     -446.39218749
  in kB      -3.57734    -3.88806    -3.99645     0.00000     0.00000     0.05184
  external pressure =       -3.82 kB  Pullay stress =        0.00 kB
 VOLUME and BASIS-vectors are now :
 -----------------------------------------------------------------------------
  energy-cutoff  :      600.00
  volume of cell :      372.52
      direct lattice vectors                 reciprocal lattice vectors
     0.000000000 -3.220450029  0.000000000     0.000000000 -0.310515608  0.000000000
    -5.581941057  0.000000000  0.008350224    -0.179172965 -0.000000000 -0.015919414
     1.841434358 -0.000000000-20.725338693    -0.000072189 -0.000000000 -0.048256530
  length of vectors
     3.220450029  5.581947303 20.806983069     0.310515608  0.179878790  0.048256584

VASP's OUTCAR for polymorph S175, relaxed in r2SCAN+D3(BJ)
  FREE ENERGIE OF THE ION-ELECTRON SYSTEM (eV)
  ---------------------------------------------------
  free  energy   TOTEN  =      -458.19829697 eV
  energy  without entropy=     -458.18730084  energy(sigma->0) =     -458.19279891
 Edisp (eV)   -3.57555
  in kB      -3.72905    -3.69201    -3.91777     0.02946    -0.01949    -0.02274
  external pressure =       -3.78 kB  Pullay stress =        0.00 kB
 VOLUME and BASIS-vectors are now :
 -----------------------------------------------------------------------------
  energy-cutoff  :      600.00
  volume of cell :      372.18
      direct lattice vectors                 reciprocal lattice vectors
     3.225014484 -0.000011691 -0.000333987     0.310076141  0.000023683  0.000140315
    -0.000428201  5.584296458  0.003711862     0.000002349  0.179062677  0.016414823
    -0.009206456 -1.894351399 20.664716331     0.000005011 -0.000032163  0.048388717
  length of vectors
     3.225014501  5.584297708 20.751365088     0.310076174  0.179813483  0.048388728

VASP's OUTCAR for polymorph S175, relaxed in r2SCAN+D4
  FREE ENERGIE OF THE ION-ELECTRON SYSTEM (eV)
  ---------------------------------------------------
  free  energy   TOTEN  =      -457.01019783 eV
  energy  without entropy=     -456.99898188  energy(sigma->0) =     -457.00458985
  Edisp (eV):   -2.36541
  in kB      -3.62177    -3.53939    -3.77943     0.01625     0.00844     0.00444
  external pressure =       -3.65 kB  Pullay stress =        0.00 kB
 VOLUME and BASIS-vectors are now :
 -----------------------------------------------------------------------------
  energy-cutoff  :      600.00
  volume of cell :      375.10
      direct lattice vectors                 reciprocal lattice vectors
     3.232240805 -0.000029321 -0.000325263     0.309382904  0.000029086  0.000139854
    -0.000528200  5.597804180  0.004293843     0.000003266  0.178628935  0.016350030
    -0.009192368 -1.897416789 20.729844147     0.000004854 -0.000037000  0.048236245
  length of vectors
     3.232240822  5.597805852 20.816500987     0.309382937  0.179375639  0.048236259

VASP's OUTCAR for polymorph S175, relaxed in r2SCAN+rVV10
  FREE ENERGIE OF THE ION-ELECTRON SYSTEM (eV)
  ---------------------------------------------------
  free  energy   TOTEN  =      -446.44171745 eV
  energy  without entropy=     -446.43038500  energy(sigma->0) =     -446.43605122
  in kB      -3.90260    -3.68156    -3.78513    -0.02668     0.02371    -0.01205
  external pressure =       -3.79 kB  Pullay stress =        0.00 kB
 VOLUME and BASIS-vectors are now :
 -----------------------------------------------------------------------------
  energy-cutoff  :      600.00
  volume of cell :      373.15
      direct lattice vectors                 reciprocal lattice vectors
     3.227836503  0.000211151  0.001302476     0.309804964  0.000012645  0.000172517
    -0.000229737  5.588239549  0.002950109    -0.000018311  0.178938589  0.016371214
    -0.011441864 -1.892568442 20.685901563    -0.000019504 -0.000025520  0.048339758
  length of vectors
     3.227836772  5.588240332 20.772300540     0.309805013  0.179685936  0.048339769

VASP's OUTCAR for polymorph S179, relaxed in r2SCAN+D3(BJ)
  FREE ENERGIE OF THE ION-ELECTRON SYSTEM (eV)
  ---------------------------------------------------
  free  energy   TOTEN  =      -458.20124544 eV
  energy  without entropy=     -458.19064632  energy(sigma->0) =     -458.19594588
 Edisp (eV)   -3.57615
  in kB      -3.45173    -3.54891    -3.68427     0.00000     0.00000     0.05676
  external pressure =       -3.56 kB  Pullay stress =        0.00 kB
 VOLUME and BASIS-vectors are now :
 -----------------------------------------------------------------------------
  energy-cutoff  :      600.00
  volume of cell :      372.12
      direct lattice vectors                 reciprocal lattice vectors
     0.000000000 -3.225378466  0.000000000     0.000000000 -0.310041135  0.000000000
    -5.582658041 -0.000000000 -0.001904011    -0.179126037 -0.000000000 -0.000308862
     0.035634104  0.000000000-20.666204936     0.000016503  0.000000000 -0.048388149
  length of vectors
     3.225378466  5.582658365 20.666235657     0.310041135  0.179126303  0.048388152

VASP's OUTCAR for polymorph S179, relaxed in r2SCAN+D4
  FREE ENERGIE OF THE ION-ELECTRON SYSTEM (eV)
  ---------------------------------------------------
  free  energy   TOTEN  =      -457.01274179 eV
  energy  without entropy=     -457.00178951  energy(sigma->0) =     -457.00726565
  Edisp (eV):   -2.36613
  in kB      -5.26962    -5.21238    -5.41190    -0.00228     0.08354    -0.01029
  external pressure =       -5.30 kB  Pullay stress =        0.00 kB
 VOLUME and BASIS-vectors are now :
 -----------------------------------------------------------------------------
  energy-cutoff  :      600.00
  volume of cell :      374.97
      direct lattice vectors                 reciprocal lattice vectors
     3.232466827  0.000014048 -0.000269709     0.309361268  0.000010663  0.000131641
    -0.000193819  5.596441327  0.002157774    -0.000000751  0.178684863  0.000300117
    -0.008819071 -0.034814448 20.727912152     0.000004025 -0.000018601  0.048244096
  length of vectors
     3.232466838  5.596441746 20.727943265     0.309361296  0.178685115  0.048244100

VASP's OUTCAR for polymorph S179, relaxed in r2SCAN+rVV10
  FREE ENERGIE OF THE ION-ELECTRON SYSTEM (eV)
  ---------------------------------------------------
  free  energy   TOTEN  =      -446.44473969 eV
  energy  without entropy=     -446.43373093  energy(sigma->0) =     -446.43923531
  in kB      -3.47634    -3.31689    -3.59206    -0.00491     0.04493    -0.01919
  external pressure =       -3.46 kB  Pullay stress =        0.00 kB
 VOLUME and BASIS-vectors are now :
 -----------------------------------------------------------------------------
  energy-cutoff  :      600.00
  volume of cell :      373.01
      direct lattice vectors                 reciprocal lattice vectors
     3.227878257  0.000122715  0.000439114     0.309800995  0.000023759  0.000233718
    -0.000430773  5.586422511  0.003112476    -0.000006845  0.179005275  0.000288651
    -0.015602792 -0.033356442 20.685433162    -0.000006575 -0.000026935  0.048343150
  length of vectors
     3.227878289  5.586423395 20.685465941     0.309801084  0.179005508  0.048343158

VASP's OUTCAR for polymorph S153, relaxed in r2SCAN+D3(BJ)
  FREE ENERGIE OF THE ION-ELECTRON SYSTEM (eV)
  ---------------------------------------------------
  free  energy   TOTEN  =      -687.21182532 eV
  energy  without entropy=     -687.18359824  energy(sigma->0) =     -687.19771178
 Edisp (eV)   -5.37586
  in kB      -3.93639    -4.05789    -4.21495    -0.01643     0.03021    -0.12499
  external pressure =       -4.07 kB  Pullay stress =        0.00 kB
 VOLUME and BASIS-vectors are now :
 -----------------------------------------------------------------------------
  energy-cutoff  :      600.00
  volume of cell :      557.10
      direct lattice vectors                 reciprocal lattice vectors
     5.574333955 -0.000510683 -0.000858348     0.179405625  0.103573369  0.016279724
    -2.786778990  4.826848027  0.001898984     0.000021465  0.207180581  0.016134701
    -0.948033859 -1.612430384 20.705968427     0.000007435 -0.000014707  0.048294449
  length of vectors
     5.574334045  5.573562830 20.790282067     0.207795213  0.207807897  0.048294452

VASP's OUTCAR for polymorph S153, relaxed in r2SCAN+D4
  FREE ENERGIE OF THE ION-ELECTRON SYSTEM (eV)
  ---------------------------------------------------
  free  energy   TOTEN  =      -685.42061512 eV
  energy  without entropy=     -685.39274995  energy(sigma->0) =     -685.40668253
  Edisp (eV):   -3.55244
  in kB      -3.56354    -3.63943    -3.73849    -0.03067     0.02196    -0.15205
  external pressure =       -3.65 kB  Pullay stress =        0.00 kB
 VOLUME and BASIS-vectors are now :
 -----------------------------------------------------------------------------
  energy-cutoff  :      600.00
  volume of cell :      561.28
      direct lattice vectors                 reciprocal lattice vectors
     5.586151858 -0.000021580 -0.003111620     0.179023531  0.103326868  0.016197760
    -2.792325602  4.837646227  0.002046898     0.000009791  0.206710919  0.016143513
    -0.943054616 -1.622039489 20.770107820     0.000026819 -0.000004892  0.048146951
  length of vectors
     5.586152724  5.585687736 20.854681560     0.207336041  0.207340341  0.048146958

VASP's OUTCAR for polymorph S153, relaxed in r2SCAN+rVV10
  FREE ENERGIE OF THE ION-ELECTRON SYSTEM (eV)
  ---------------------------------------------------
  free  energy   TOTEN  =      -669.57272373 eV
  energy  without entropy=     -669.54361681  energy(sigma->0) =     -669.55817027
  in kB      -2.21547    -3.09345    -1.58862     0.01680    -0.06597    -0.57053
  external pressure =       -2.30 kB  Pullay stress =        0.00 kB
 VOLUME and BASIS-vectors are now :
 -----------------------------------------------------------------------------
  energy-cutoff  :      600.00
  volume of cell :      558.43
      direct lattice vectors                 reciprocal lattice vectors
     5.576860245  0.000000000  0.000000000     0.179312365 -0.103365318 -0.000429450
     2.788347351  4.837068826 -0.000000000    -0.000000000  0.206736773 -0.016163987
     0.982595817  1.618545479 20.701134638    -0.000000000  0.000000000  0.048306531
  length of vectors
     5.576860245  5.583199421 20.787548180     0.206972215  0.207367712  0.048306531

VASP's OUTCAR for polymorph S1286, relaxed in r2SCAN+D3(BJ)
  FREE ENERGIE OF THE ION-ELECTRON SYSTEM (eV)
  ---------------------------------------------------
  free  energy   TOTEN  =      -457.72431961 eV
  energy  without entropy=     -457.70652156  energy(sigma->0) =     -457.71542058
 Edisp (eV)   -3.63565
  in kB      -4.09444    -2.41201    -0.32840     0.00000     0.00000     0.01384
  external pressure =       -2.28 kB  Pullay stress =        0.00 kB
 VOLUME and BASIS-vectors are now :
 -----------------------------------------------------------------------------
  energy-cutoff  :      600.00
  volume of cell :      366.31
      direct lattice vectors                 reciprocal lattice vectors
     3.210551586 -0.000000000 -0.000297352     0.311475225 -0.000000000  0.024479017
     0.000000000  5.707115108  0.000000000     0.000000000  0.175219876  0.000000000
    -1.571173280  0.000000000 19.991879119     0.000004633 -0.000000000  0.050020675
  length of vectors
     3.210551600  5.707115108 20.053523785     0.312435655  0.175219876  0.050020675

VASP's OUTCAR for polymorph S1286, relaxed in r2SCAN+D4
  FREE ENERGIE OF THE ION-ELECTRON SYSTEM (eV)
  ---------------------------------------------------
  free  energy   TOTEN  =      -456.51608604 eV
  energy  without entropy=     -456.49804739  energy(sigma->0) =     -456.50706672
  Edisp (eV):   -2.39728
  in kB      -5.37396    -3.40928    -1.53002     0.00000     0.00000    -0.00762
  external pressure =       -3.44 kB  Pullay stress =        0.00 kB
 VOLUME and BASIS-vectors are now :
 -----------------------------------------------------------------------------
  energy-cutoff  :      600.00
  volume of cell :      369.36
      direct lattice vectors                 reciprocal lattice vectors
     3.216525809  0.000000000 -0.000469817     0.310898003  0.000000000  0.024374740
     0.000000000  5.715642025  0.000000000     0.000000000  0.174958473  0.000000000
    -1.575169199  0.000000000 20.091166089     0.000007270  0.000000000  0.049773689
  length of vectors
     3.216525843  5.715642025 20.152818980     0.311852043  0.174958473  0.049773689

VASP's OUTCAR for polymorph S1286, relaxed in r2SCAN+rVV10
  FREE ENERGIE OF THE ION-ELECTRON SYSTEM (eV)
  ---------------------------------------------------
  free  energy   TOTEN  =      -445.96689901 eV
  energy  without entropy=     -445.94874601  energy(sigma->0) =     -445.95782251
  in kB      -6.43964    -4.80719    -2.72367     0.00000     0.00000     0.01955
  external pressure =       -4.66 kB  Pullay stress =        0.00 kB
 VOLUME and BASIS-vectors are now :
 -----------------------------------------------------------------------------
  energy-cutoff  :      600.00
  volume of cell :      367.73
      direct lattice vectors                 reciprocal lattice vectors
     3.212835513  0.000000000 -0.000198963     0.311253049  0.000000000  0.024372604
    -0.000000000  5.711521034  0.000000000     0.000000000  0.175084709  0.000000000
    -1.569194005 -0.000000000 20.039566677     0.000003090  0.000000000  0.049901521
  length of vectors
     3.212835519  5.711521034 20.100910487     0.312205836  0.175084709  0.049901521

VASP's OUTCAR for polymorph S1857, relaxed in r2SCAN+D3(BJ)
  FREE ENERGIE OF THE ION-ELECTRON SYSTEM (eV)
  ---------------------------------------------------
  free  energy   TOTEN  =      -457.57638773 eV
  energy  without entropy=     -457.57215985  energy(sigma->0) =     -457.57427379
 Edisp (eV)   -3.61082
  in kB      -1.00377    -5.03666    -2.51188     0.00000     0.00000     0.36265
  external pressure =       -2.85 kB  Pullay stress =        0.00 kB
 VOLUME and BASIS-vectors are now :
 -----------------------------------------------------------------------------
  energy-cutoff  :      600.00
  volume of cell :      367.80
      direct lattice vectors                 reciprocal lattice vectors
    -0.000000000 -3.191558832  0.000000000     0.000000000 -0.313326513  0.000000000
    -6.460498381 -0.000000000  0.006443551    -0.154800988  0.000000000 -0.014204986
     1.637011396  0.000000000-17.839579652    -0.000055913  0.000000000 -0.056060263
  length of vectors
     3.191558832  6.460501594 17.914530652     0.313326513  0.155451367  0.056060291
